# A search for hops corrected by DFT for S1: Mg3TeI10

Its self-consistent runs
| Program | Functional | Cutoff (eV) | Cell | Å³/atom | k-points | Energy (eV) | Pressure (GPa) | Largest force (eV/Å) |
| --- | --- | --- | --- | --- | --- | --- | --- | --- |
| VASP | r2scan+rvv10 (charge +1) | 600 | Mg12Te4I39 | 37.828 | 1 | −1146.17011 | −0.862 | 0.5811 |
| VASP | r2scan+rvv10 (charge +1) | 600 | Mg12Te4I39 | 37.828 | 1 | −1146.45560 | −0.829 | 0.5932 |
| VASP | r2scan+rvv10 (charge +1) | 600 | Mg12Te4I39 | 37.828 | 1 | −1146.62649 | −0.778 | 0.3217 |
| VASP | r2scan+rvv10 (charge +1) | 600 | Mg12Te4I39 | 37.828 | 1 | −1146.59216 | −0.654 | 1.1426 |
| VASP | r2scan+rvv10 (charge +1) | 600 | Mg12Te4I39 | 37.828 | 1 | −1146.67440 | −0.755 | 0.1597 |
| VASP | r2scan+rvv10 (charge +1) | 600 | Mg12Te4I39 | 37.828 | 1 | −1146.14400 | −0.861 | 0.4776 |
| VASP | r2scan+rvv10 (charge +1) | 600 | Mg12Te4I39 | 37.828 | 1 | −1146.41649 | −0.820 | 0.5698 |
| VASP | r2scan+rvv10 (charge +1) | 600 | Mg12Te4I39 | 37.828 | 1 | −1146.59245 | −0.755 | 0.3519 |
| VASP | r2scan+rvv10 (charge +1) | 600 | Mg12Te4I39 | 37.828 | 1 | −1146.56520 | −0.647 | 1.1370 |
| VASP | r2scan+rvv10 (charge +1) | 600 | Mg12Te4I39 | 37.828 | 1 | −1146.64992 | −0.753 | 0.1723 |
| VASP | r2scan+rvv10 (charge +1) | 600 | Mg12Te4I39 | 37.828 | 1 | −1146.39840 | −0.807 | 0.9779 |
| VASP | r2scan+rvv10 (charge +1) | 600 | Mg12Te4I39 | 37.828 | 1 | −1146.70858 | −0.760 | 0.5508 |
| VASP | r2scan+rvv10 (charge +1) | 600 | Mg12Te4I39 | 37.828 | 1 | −1146.70499 | −0.592 | 1.2436 |
| VASP | r2scan+rvv10 (charge +1) | 600 | Mg12Te4I39 | 37.828 | 1 | −1146.78224 | −0.726 | 0.3162 |
| VASP | r2scan+rvv10 (charge +1) | 600 | Mg12Te4I39 | 37.828 | 1 | −1146.38187 | −0.811 | 1.0550 |
| VASP | r2scan+rvv10 (charge +1) | 600 | Mg12Te4I39 | 37.828 | 1 | −1146.70884 | −0.765 | 0.5799 |
| VASP | r2scan+rvv10 (charge +1) | 600 | Mg12Te4I39 | 37.828 | 1 | −1146.68768 | −0.587 | 1.3738 |
| VASP | r2scan+rvv10 (charge +1) | 600 | Mg12Te4I39 | 37.828 | 1 | −1146.78056 | −0.728 | 0.3057 |
| VASP | r2scan+rvv10 (charge +1) | 600 | Mg12Te4I39 | 37.828 | 1 | −1146.19704 | −0.768 | 0.7318 |
| VASP | r2scan+rvv10 (charge +1) | 600 | Mg12Te4I39 | 37.828 | 1 | −1146.37933 | −0.618 | 0.4815 |
| VASP | r2scan+rvv10 (charge +1) | 600 | Mg12Te4I39 | 37.828 | 1 | −1146.42043 | −0.687 | 0.2273 |
| VASP | r2scan+rvv10 (charge +1) | 600 | Mg12Te4I39 | 37.828 | 1 | −1146.34441 | −0.625 | 0.8249 |
| VASP | r2scan+rvv10 (charge +1) | 600 | Mg12Te4I39 | 37.828 | 1 | −1146.40542 | −0.665 | 0.0783 |
| VASP | r2scan+rvv10 (charge +1) | 600 | Mg12Te4I39 | 37.828 | 1 | −1146.42575 | −0.646 | 0.1986 |
| VASP | r2scan+rvv10 (charge +1) | 600 | Mg12Te4I39 | 37.828 | 1 | −1145.72116 | −0.588 | 0.6590 |
| VASP | r2scan+rvv10 (charge +1) | 600 | Mg12Te4I39 | 37.828 | 1 | −1145.93787 | −0.607 | 0.6751 |
| VASP | r2scan+rvv10 (charge +1) | 600 | Mg12Te4I39 | 37.828 | 1 | −1146.11365 | −0.594 | 0.4944 |
| VASP | r2scan+rvv10 (charge +1) | 600 | Mg12Te4I39 | 37.828 | 1 | −1146.22565 | −0.552 | 0.2451 |
| VASP | r2scan+rvv10 (charge +1) | 600 | Mg12Te4I39 | 37.828 | 1 | −1146.25954 | −0.525 | 0.2727 |
| VASP | r2scan+rvv10 (charge +1) | 600 | Mg12Te4I39 | 37.828 | 1 | −1146.26001 | −0.580 | 0.2789 |
| VASP | r2scan+rvv10 (charge +1) | 600 | Mg12Te4I39 | 37.828 | 1 | −1146.26032 | −0.573 | 0.3097 |
| VASP | r2scan+rvv10 (charge +1) | 600 | Mg12Te4I39 | 37.828 | 1 | −1145.61372 | −0.566 | 0.6790 |
| VASP | r2scan+rvv10 (charge +1) | 600 | Mg12Te4I39 | 37.828 | 1 | −1145.74406 | −0.574 | 0.7135 |
| VASP | r2scan+rvv10 (charge +1) | 600 | Mg12Te4I39 | 37.828 | 1 | −1145.97941 | −0.571 | 0.5912 |
| VASP | r2scan+rvv10 (charge +1) | 600 | Mg12Te4I39 | 37.828 | 1 | −1146.12469 | −0.534 | 0.3430 |
| VASP | r2scan+rvv10 (charge +1) | 600 | Mg12Te4I39 | 37.828 | 1 | −1146.16114 | −0.506 | 0.1598 |
| VASP | r2scan+rvv10 (charge +1) | 600 | Mg12Te4I39 | 37.828 | 1 | −1146.16665 | −0.546 | 0.2706 |
| VASP | r2scan+rvv10 (charge +1) | 600 | Mg12Te4I39 | 37.828 | 1 | −1146.16896 | −0.562 | 0.2676 |
| VASP | r2scan+rvv10 (charge +1) | 600 | Mg12Te4I39 | 37.828 | 1 | −1145.81859 | −0.642 | 0.8453 |
| VASP | r2scan+rvv10 (charge +1) | 600 | Mg12Te4I39 | 37.828 | 1 | −1146.14027 | −0.640 | 0.5435 |
| VASP | r2scan+rvv10 (charge +1) | 600 | Mg12Te4I39 | 37.828 | 1 | −1146.23847 | −0.599 | 0.2197 |
| VASP | r2scan+rvv10 (charge +1) | 600 | Mg12Te4I39 | 37.828 | 1 | −1146.28028 | −0.587 | 0.2870 |
| VASP | r2scan+rvv10 (charge +1) | 600 | Mg12Te4I39 | 37.828 | 1 | −1146.27554 | −0.580 | 0.1169 |
| VASP | r2scan+rvv10 (charge +1) | 600 | Mg12Te4I39 | 37.828 | 1 | −1146.29148 | −0.586 | 0.1239 |
| VASP | r2scan+rvv10 (charge +1) | 600 | Mg12Te4I39 | 37.828 | 1 | −1145.44304 | −0.910 | 0.5096 |
| VASP | r2scan+rvv10 (charge +1) | 600 | Mg12Te4I39 | 37.828 | 1 | −1145.68301 | −0.878 | 0.3809 |
| VASP | r2scan+rvv10 (charge +1) | 600 | Mg12Te4I39 | 37.828 | 1 | −1145.69070 | −0.724 | 1.3282 |
| VASP | r2scan+rvv10 (charge +1) | 600 | Mg12Te4I39 | 37.828 | 1 | −1145.76763 | −0.873 | 0.3696 |
| VASP | r2scan+rvv10 (charge +1) | 600 | Mg12Te4I39 | 37.828 | 1 | −1145.83627 | −0.871 | 0.2670 |
| VASP | r2scan+rvv10 (charge +1) | 600 | Mg12Te4I39 | 37.828 | 1 | −1145.91324 | −0.782 | 0.2269 |
| VASP | r2scan+rvv10 (charge +1) | 600 | Mg12Te4I39 | 37.828 | 1 | −1145.90417 | −0.764 | 0.5490 |
| VASP | r2scan+rvv10 (charge +1) | 600 | Mg12Te4I39 | 37.828 | 1 | −1145.89235 | −0.760 | 0.2014 |
| VASP | r2scan+rvv10 (charge +1) | 600 | Mg12Te4I39 | 37.828 | 1 | −1145.87403 | −0.763 | 0.1368 |
